# The study of self-trapping for S1: Nb5Ag3Cl28

Its other runs
| Program | Run | Functional | Cutoff or basis | Atoms | k-mesh | Energy (eV) | Levels round the gap (eV) |
| --- | --- | --- | --- | --- | --- | --- | --- |
| VASP | supercell | pbesol | 300 eV | 72 | one point | −317.06890 | 0.902 0.927 2.223 2.227 |
| VASP | supercell | r2scan+rvv10 | 330 eV | 72 | one point | −792.11455 | 0.582 0.596 2.177 2.184 |
| VASP | supercell distorted for a carrier | pbesol | 300 eV | 72 | one point | −316.73857 | 1.002 1.637 2.187 2.208 |
| VASP | supercell distorted for a carrier | pbesol | 300 eV | 72 | one point | −316.72453 | 1.014 1.633 2.189 2.197 |
| VASP | supercell distorted for a carrier | pbesol | 300 eV | 72 | one point | −316.73461 | 1.013 1.623 2.201 2.205 |
| VASP | supercell distorted for a carrier | pbesol | 300 eV | 72 | one point | −316.71788 | 1.016 1.660 2.185 2.213 |
| VASP | supercell distorted for a carrier | pbesol | 300 eV | 72 | one point | −316.68687 | 1.011 1.668 2.193 2.198 |
| VASP | supercell distorted for a carrier | pbesol | 300 eV | 72 | one point | −316.69753 | 0.925 1.437 2.207 2.235 |
| VASP | supercell distorted for a carrier | pbesol | 300 eV | 72 | one point | −316.70938 | 1.059 1.669 2.183 2.209 |
| VASP | supercell distorted for a carrier | r2scan+rvv10 | 330 eV | 72 | one point | −791.65114 | 0.742 1.508 2.114 2.146 |
| VASP | supercell distorted for a carrier | r2scan+rvv10 | 330 eV | 72 | one point | −791.66593 | 0.639 1.262 2.149 2.180 |
| VASP | supercell | pbesol | 300 eV | 72 | one point | −317.06530 | 0.903 0.936 2.227 2.230 |
| VASP | supercell | pbesol | 300 eV | 72 | one point | −317.06193 | 0.906 0.927 2.190 2.231 |
